# Inelastic neutron scattering: RbXeF3, polymorph S5

The nominal charges in RbXeF3 are Rb +1, Xe +2 and F -1.

Inelastic neutron scattering of polymorph S5: peaks of a powder's coherent one-phonon spectrum at 20 K, from the learned potential's phonons, averaged over Q from 2 to 10 1/Å
A peak is a bin, 0.93 meV wide, that stands over three combined standard errors above the dip between it and any higher one. The search starts after the first bin that lies wholly above 0.1 THz, and at most the ten highest are listed.
| Energy (meV) | THz | S (fm² per meV and atom) | Standard error of S over ten batches of directions |
| --- | --- | --- | --- |
| 5.1 | 1.23 | 0.3114 | ±0.0128 |
| 13.4 | 3.25 | 0.2631 | ±0.0067 |
| 17.1 | 4.14 | 0.1507 | ±0.0050 |
| 19.0 | 4.59 | 0.3611 | ±0.0080 |
| 28.2 | 6.83 | 0.1073 | ±0.0035 |
| 31.0 | 7.50 | 0.0900 | ±0.0035 |
| 64.3 | 15.56 | 0.0602 | ±0.0014 |

Limits and warnings
The bars cover the sampling alone. Incoherent scattering, absorption, scattering by several phonons and the modes' widths are left out, as is which Q and E an instrument can reach.
As relaxed in the potential, S5 has only the symmetry P-1 within the tolerance used, so tensors' entries that DFT's P2_1/c forbids, and small differences between its equal sites, shouldn't be trusted.
With the force constants interpolated between the supercell's own wave vectors, S5 has imaginary modes down to 0.15i THz, which are left out of any sum that meets them. At q = (1/2, 0, 0) in the conventional cell's reciprocal axes, interpolation gives 0.15i THz, and a supercell that holds that wave vector gives 0.16i THz. So the potential has a weak instability there, and values that hang on the lowest modes are unsure.
In S5 52% of the rms force at 600 K isn't harmonic, so its values at that temperature and above are rough.
No separate long-range electric term is added to the phonons, so the splitting of longitudinal from transverse optical modes is missing at Γ and rough near it.

Wall time and hardware
The phonons, the pair distributions and the neutron spectra together, in the learned potential, for S5 (20 atoms in the cell): 18 s on one H100 and 20 CPU cores, both shared with up to five other calculations.
